# Excerpts of the DFT runs: Sc3Si2As3F32

Calculated with VASP (r²SCAN+rVV10).

The nominal charges in Sc3Si2As3F32 are Sc +3, Si +4, As +5 and F -1.

VASP, the last line of OSZICAR for every state that had DFT:
polymorph S1, state S1, 40 atoms: 1 F= -.31592636E+03 E0= -.31592636E+03  d E =-.335422E-26
    E0 / atoms = -315.92636 / 40 = -7.89816 eV
polymorph S3, state S3, 40 atoms: 1 F= -.31591326E+03 E0= -.31591326E+03  d E =-.128870E-55
    E0 / atoms = -315.91326 / 40 = -7.89783 eV
polymorph S6, state S6, 40 atoms: 1 F= -.31586151E+03 E0= -.31586151E+03  d E =-.427241E-18
    E0 / atoms = -315.86151 / 40 = -7.89654 eV
polymorph S5, state S5, 40 atoms: 1 F= -.31585271E+03 E0= -.31585271E+03  d E =-.204902E-18
    E0 / atoms = -315.85271 / 40 = -7.89632 eV
polymorph S8, state S8, 40 atoms: 1 F= -.31584508E+03 E0= -.31584508E+03  d E =-.524435E-14
    E0 / atoms = -315.84508 / 40 = -7.89613 eV
polymorph S4, state S4, 40 atoms: 1 F= -.31583873E+03 E0= -.31583873E+03  d E =-.140010E-13
    E0 / atoms = -315.83873 / 40 = -7.89597 eV
polymorph S2, state S2, 40 atoms: 1 F= -.31583490E+03 E0= -.31583490E+03  d E =-.274353E-34
    E0 / atoms = -315.83490 / 40 = -7.89587 eV
polymorph S7, state S7, 40 atoms: 1 F= -.31580098E+03 E0= -.31580098E+03  d E =-.234172E-17
    E0 / atoms = -315.80098 / 40 = -7.89502 eV
polymorph S96, state S96, 40 atoms: 1 F= -.31580014E+03 E0= -.31580014E+03  d E =-.624008E-35
    E0 / atoms = -315.80014 / 40 = -7.89500 eV
polymorph S20, state S20, 40 atoms: 1 F= -.31574875E+03 E0= -.31574875E+03  d E =-.141129E-33
    E0 / atoms = -315.74875 / 40 = -7.89372 eV
polymorph S85, state S85, 40 atoms: 1 F= -.31570675E+03 E0= -.31570675E+03  d E =-.174364E-38
    E0 / atoms = -315.70675 / 40 = -7.89267 eV
polymorph S95, state S95, 40 atoms: 1 F= -.31562323E+03 E0= -.31562323E+03  d E =-.321411E-22
    E0 / atoms = -315.62323 / 40 = -7.89058 eV
polymorph S224, state S224, 40 atoms: 1 F= -.31547324E+03 E0= -.31547324E+03  d E =-.242980E-17
    E0 / atoms = -315.47324 / 40 = -7.88683 eV
polymorph S785, state S785, 40 atoms: 1 F= -.31493883E+03 E0= -.31493883E+03  d E =-.228213E-19
    E0 / atoms = -314.93883 / 40 = -7.87347 eV

VASP's OSZICAR for state S1:
       N       E                     dE             d eps       ncg     rms          rms(c)
DAV:   1    -0.316097269268E+03   -0.31610E+03   -0.64761E+00  9200   0.184E+01    0.381E+00
DAV:   2    -0.315930977588E+03    0.16629E+00   -0.69393E-01 10152   0.670E+00    0.262E+00
DAV:   3    -0.315927026494E+03    0.39511E-02   -0.11501E-01 10096   0.223E+00    0.135E+00
DAV:   4    -0.315927178892E+03   -0.15240E-03   -0.20251E-02 10152   0.130E+00    0.298E-01
DAV:   5    -0.315926488612E+03    0.69028E-03   -0.58689E-03 10768   0.607E-01    0.102E-01
DAV:   6    -0.315926477612E+03    0.11000E-04   -0.10558E-03 10248   0.252E-01    0.532E-02
DAV:   7    -0.315926426204E+03    0.51408E-04   -0.78304E-05  7280   0.114E-01    0.271E-02
DAV:   8    -0.315926385880E+03    0.40324E-04   -0.69289E-05  6872   0.817E-02    0.115E-02
DAV:   9    -0.315926371769E+03    0.14110E-04   -0.64211E-05  6000   0.661E-02    0.790E-03
DAV:  10    -0.315926363140E+03    0.86294E-05   -0.10523E-05  4224   0.408E-02
   1 F= -.31592636E+03 E0= -.31592636E+03  d E =-.335422E-26

VASP's OUTCAR for state S1, positions and forces, with the atoms in the order F F F F F F F F F F F F F F F F F F F F F F F F F F F F F F F F Si Si Sc Sc Sc As As As:
 POSITION                                       TOTAL-FORCE (eV/Angst)
 -----------------------------------------------------------------------------------
      7.77583      6.57585      8.31229        -0.001489      0.004703      0.002631
      4.46938      7.17178      1.57553         0.030209     -0.016014      0.001102
      8.75498      4.09709      7.07023        -0.007329      0.003099     -0.008268
      7.01174      4.54306      4.10969         0.003203     -0.002839      0.006867
      6.87704      8.34545      6.94728         0.002690      0.001821      0.004466
      4.56070      3.31696      5.34984        -0.000325      0.000772     -0.003213
      5.99042      6.86928      4.43862        -0.001939      0.001203     -0.003476
      3.82541      1.98909      3.07557        -0.003540      0.002279     -0.005934
      6.47458      4.90038      6.35974         0.004685     -0.004686     -0.004244
      7.79282      4.89283      0.49396         0.003982     -0.004677     -0.001214
      9.32554      3.89005      4.62387        -0.004688      0.003427      0.004336
      8.50092      6.00716      5.52002        -0.008267     -0.007096      0.001775
      3.39054      6.31753      3.88891         0.001635      0.000657      0.001361
      9.19732      7.21437      1.59535        -0.012438     -0.006433     -0.006190
      0.89099      1.75919      0.60350        -0.006174     -0.006817      0.010261
      8.21634      1.44523      3.12276        -0.008423      0.007578      0.000141
      5.58981      5.26712      9.37753         0.002354      0.002450      0.001058
     11.70864      7.45568      8.61906        -0.003049     -0.002417      0.013052
      7.36164      2.68990      5.61918         0.010650      0.008605      0.003297
      3.91187      6.10073      6.19747         0.001940     -0.001069      0.001910
      6.03530      0.89614      4.54665         0.002868     -0.001178     -0.000345
      2.22036      1.25491      5.52171         0.000582      0.003434      0.003730
      4.68796      4.35336      2.87883         0.001723     -0.005013     -0.007293
      2.70584      3.63006      1.70094         0.010496      0.000781     -0.004400
      5.90137      2.51527      1.91895        -0.003888     -0.003186     -0.000327
      3.94276      1.77120      0.58917        -0.003000      0.005979     -0.000467
      4.78142      4.16323      0.41326         0.003163     -0.000564      0.006835
     10.38729      5.29493      8.93828         0.002729      0.002612      0.002603
      6.70406      8.48061      9.47983         0.011005      0.000942      0.003465
      9.36128      7.99357      7.16633        -0.003504      0.001100      0.006975
      9.20885      8.13465      9.63774         0.006384     -0.000871     -0.000243
      5.98753      2.54181      8.19992        -0.002647     -0.005683      0.003363
      0.89864      0.64322      1.68600        -0.017686      0.020909     -0.011365
     11.56110      6.16340      9.49171        -0.001722      0.003664     -0.004044
     10.08690      7.70101      5.28484        -0.000895     -0.005554      0.005231
      4.92263      5.20624      4.73731        -0.003074     -0.000327      0.001411
      4.15831      1.38353      5.00368         0.004882      0.004114      0.003905
      7.97966      4.32477      5.59070         0.009708      0.003862      0.005718
      8.02748      8.24812      8.43085        -0.016292     -0.004064     -0.015678
      4.31050      3.07069      1.60880        -0.004522     -0.005505     -0.018794
 -----------------------------------------------------------------------------------
    total drift:                               -0.003978      0.011561     -0.038828
